# HSE06 under pressure for F1-1: CsAlSnAs2

Its self-consistent runs, the preliminary ones and those for corrections included. Energies and band edges depend on the cutoff and k-points, and different programs and functionals share no zero. A gap that is reported also takes in k-points off these meshes
| Program | Functional | Cutoff (eV) | Cell | Å³/atom | k-points | Energy (eV) | Band edges on its mesh (eV) | Pressure (GPa) | Largest force (eV/Å) |
| --- | --- | --- | --- | --- | --- | --- | --- | --- | --- |
| Our DFT code | r2scan+rvv10 | 500 | Cs4Al4Sn4As8 | 30.432 | 20 | −87959.04573 | 6.9248 7.9198 | −0.095 | 0.0007 |
| Our DFT code | r2scan+rvv10 | 500 | Cs4Al4Sn4As8 | 30.738 | 20 | −87959.04038 | 6.8288 7.8364 | −0.361 | 0.0016 |
| Our DFT code | r2scan+rvv10 | 500 | Cs4Al4Sn4As8 | 30.738 | 20 | −87959.03765 | 6.7947 7.7964 | −0.432 | 0.0019 |
| Our DFT code | r2scan+rvv10 | 500 | Cs4Al4Sn4As8 | 30.738 | 20 | −87959.01197 | 6.8203 7.7654 | −0.470 | 0.0007 |
| Our DFT code | r2scan+rvv10 | 500 | Cs4Al4Sn4As8 | 30.432 | 20 | −87959.03853 | 6.8979 7.9007 | −0.132 | 0.0012 |
| Our DFT code | r2scan+rvv10 | 500 | Cs4Al4Sn4As8 | 29.829 | 20 | −87959.02494 | 7.1381 8.1427 | 0.576 | 0.0010 |
| Our DFT code | r2scan+rvv10 | 500 | Cs4Al4Sn4As8 | 31.047 | 20 | −87959.01798 | 6.7172 7.7008 | −0.701 | 0.0004 |
| Our DFT code | hse06 | 500 | Cs4Al4Sn4As8 | 30.432 | 6 | −87835.62558 | 6.7862 8.0578 |  |  |
| Our DFT code | r2scan+rvv10 | 500 | Cs4Al4Sn4As8 | 29.829 | 9 | −87959.00580 | 7.1395 8.1439 |  |  |
| Our DFT code | r2scan+rvv10 | 500 | Cs4Al4Sn4As8 | 30.432 | 20 | −87959.04497 | 6.9249 8.1068 |  |  |
| Our DFT code | r2scan+rvv10 | 500 | Cs4Al4Sn4As8 | 31.047 | 17 | −87959.01819 | 6.7172 7.7008 |  |  |
| Our DFT code | hse06 | 500 | Cs4Al4Sn4As8 | 29.829 | 6 | −87835.55182 | 6.9966 8.2769 |  |  |
| Our DFT code | hse06 | 500 | Cs4Al4Sn4As8 | 30.432 | 6 | −87835.62771 | 6.7859 8.0557 |  |  |
| Our DFT code | hse06 | 500 | Cs4Al4Sn4As8 | 31.047 | 6 | −87835.65684 | 6.5811 7.8381 |  |  |
